# HSE06 in a strained film for S58: Si3SnHgSe9

Its self-consistent runs, the preliminary ones and those for corrections included. Energies and band edges depend on the cutoff and k-points, and different programs and functionals share no zero. A gap that is reported also takes in k-points off these meshes
| Program | Functional | Cutoff (eV) | Cell | Å³/atom | k-points | Energy (eV) | Band edges on its mesh (eV) | Pressure (GPa) | Largest force (eV/Å) |
| --- | --- | --- | --- | --- | --- | --- | --- | --- | --- |
| Our DFT code | r2scan+rvv10 | 500 | Hg2Sn2Si6Se18 | 27.254 | 32 | −142148.78990 | 5.9015 7.4792 | −0.046 | 0.0007 |
| Our DFT code | r2scan+rvv10 | 500 | Hg2Sn2Si6Se18 | 27.528 | 32 | −142148.77563 | 5.7688 7.3390 | −0.286 | 0.0015 |
| Our DFT code | r2scan+rvv10 | 500 | Hg2Sn2Si6Se18 | 27.528 | 32 | −142148.77703 | 5.7595 7.3365 | −0.273 | 0.0019 |
| Our DFT code | r2scan+rvv10 | 500 | Hg2Sn2Si6Se18 | 27.528 | 32 | −142148.77939 | 5.7840 7.3669 | −0.182 | 0.0010 |
| Our DFT code | r2scan+rvv10 | 500 | Hg2Sn2Si6Se18 | 27.254 | 32 | −142148.78497 | 5.9015 7.4819 | −0.021 | 0.0017 |
| Our DFT code | r2scan+rvv10 | 500 | Hg2Sn2Si6Se18 | 27.254 | 32 | −142148.78605 | 5.8993 7.4773 | −0.016 | 0.0005 |
| Our DFT code | r2scan+rvv10 | 500 | Hg2Sn2Si6Se18 | 27.254 | 32 | −142148.78036 | 5.9263 7.4799 | −0.046 | 0.0008 |
| Our DFT code | r2scan+rvv10 | 500 | Hg2Sn2Si6Se18 | 27.027 | 32 | −142148.78323 | 6.0317 7.6036 | 0.182 | 0.0015 |
| Our DFT code | r2scan+rvv10 | 500 | Hg2Sn2Si6Se18 | 27.484 | 32 | −142148.78093 | 5.7751 7.3568 | −0.254 | 0.0020 |
| Our DFT code | hse06 | 500 | Hg2Sn2Si6Se18 | 27.254 | 5 | −141988.74446 | 5.6441 7.7086 |  |  |
| Our DFT code | r2scan+rvv10 | 500 | Hg2Sn2Si6Se18 | 27.027 | 10 | −142148.77928 | 6.0318 7.6037 |  |  |
| Our DFT code | r2scan+rvv10 | 500 | Hg2Sn2Si6Se18 | 27.254 | 10 | −142148.78623 | 5.9019 7.4793 |  |  |
| Our DFT code | r2scan+rvv10 | 500 | Hg2Sn2Si6Se18 | 27.484 | 10 | −142148.77754 | 5.7754 7.3568 |  |  |
| Our DFT code | hse06 | 500 | Hg2Sn2Si6Se18 | 27.027 | 5 | −141988.70093 | 5.7646 7.8442 |  |  |
| Our DFT code | hse06 | 500 | Hg2Sn2Si6Se18 | 27.254 | 5 | −141988.74737 | 5.6295 7.7200 |  |  |
| Our DFT code | hse06 | 500 | Hg2Sn2Si6Se18 | 27.484 | 5 | −141988.77957 | 5.4977 7.5978 |  |  |
